# More states and competing phases in DFT: Tl4Bi3Sb13

DFT here is VASP in r²SCAN+rVV10.

Tl7Sb2, as DFT relaxed it:
Im-3m; a 11.722, b 11.722, c 11.722, α 90.0, β 90.0, γ 90.0
Tl 24h 0.150 0.500 0.150
Tl 16f 0.329 0.329 0.671
Tl 2a 0.000 0.000 0.000
Sb 12e 0.000 0.696 0.000
Tl has 8 to 14 neighbours at 3.22–3.88 Å; Sb has 9 neighbours at 3.23–3.56 Å.

The relaxation of Tl7Sb2 on the coarser k-mesh, printed by the script:
step    energy/eV  volume/Å³  force/(eV/Å)  pressure/GPa  cycles
   1  -1257.36545    837.446        0.1018        -0.872      10
   2  -1257.42686    820.808        0.0959         -0.35       9
   3  -1257.44372    810.791        0.0256          0.05      14
   4  -1257.31652    810.791         0.141        -0.061      12
   5  -1257.28908    827.115        0.1009        -0.631      17
   6  -1257.31162    802.891        0.1601          0.24      13
   7  -1257.36164    805.304        0.0209         0.084      14

VASP's OSZICAR for Tl7Sb2, on the final 4×4×4 k-mesh:
       N       E                     dE             d eps       ncg     rms          rms(c)
DAV:   1    -0.125742940665E+04   -0.12574E+04   -0.61493E+00  5376   0.204E+01    0.183E+00
DAV:   2    -0.125734855325E+04    0.80853E-01   -0.10626E+00  6304   0.955E+00    0.795E-01
DAV:   3    -0.125738835866E+04   -0.39805E-01   -0.47067E-01  7384   0.440E+00    0.440E-01
DAV:   4    -0.125739787134E+04   -0.95127E-02   -0.38482E-02  7312   0.200E+00    0.321E-01
DAV:   5    -0.125740271663E+04   -0.48453E-02   -0.14917E-02  7264   0.867E-01    0.845E-02
DAV:   6    -0.125740291657E+04   -0.19994E-03   -0.24077E-03  6192   0.543E-01    0.502E-02
DAV:   7    -0.125740297141E+04   -0.54845E-04   -0.83534E-04  7416   0.149E-01    0.223E-02
DAV:   8    -0.125740297902E+04   -0.76065E-05   -0.13579E-04  3984   0.111E-01    0.135E-02
DAV:   9    -0.125740298219E+04   -0.31737E-05   -0.41990E-05  3064   0.641E-02
   1 F= -.12574030E+04 E0= -.12573616E+04  d E =-.826718E-01

Bi, as DFT relaxed it:
R-3m; a 4.528, b 4.528, c 12.037, α 90.0, β 90.0, γ 120.0
Bi 6c 0.000 0.000 0.767
Bi has 6 neighbours at 3.06–3.56 Å.

The relaxation of Bi on the coarser k-mesh, printed by the script:
step   energy/eV  volume/Å³  force/(eV/Å)  pressure/GPa  cycles
   1  -115.73897      73.71        0.0258         -0.84       9
   2  -115.74498     72.238        0.0727        -0.457       9
   3  -115.74702     70.928        0.0179         0.108       9
   4  -115.74729     71.253         0.003         0.017      10

VASP's OSZICAR for Bi, on the final 9×10×8 k-mesh:
       N       E                     dE             d eps       ncg     rms          rms(c)
DAV:   1    -0.115738957899E+03   -0.11574E+03   -0.39924E-01 30664   0.118E+01    0.359E-01
DAV:   2    -0.115739669767E+03   -0.71187E-03   -0.25602E-02 36060   0.219E+00    0.211E-01
DAV:   3    -0.115740140325E+03   -0.47056E-03   -0.30769E-03 35984   0.853E-01    0.762E-02
DAV:   4    -0.115740250362E+03   -0.11004E-03   -0.16896E-04 33220   0.203E-01    0.285E-02
DAV:   5    -0.115740265107E+03   -0.14745E-04   -0.33732E-05 32004   0.566E-02    0.408E-03
DAV:   6    -0.115740266183E+03   -0.10770E-05   -0.14826E-06 27898   0.131E-02    0.181E-03
DAV:   7    -0.115740266890E+03   -0.70665E-06   -0.26646E-07 17068   0.595E-03    0.585E-04
DAV:   8    -0.115740267100E+03   -0.20999E-06   -0.94704E-08 16560   0.618E-03
   1 F= -.11574027E+03 E0= -.11574004E+03  d E =-.450374E-03

BiSb7, as DFT relaxed it:
Pm; a 6.334, b 4.355, c 9.195, α 90.0, β 94.2, γ 90.0
Bi 1a 0.927 0.000 0.780
Sb 1a 0.402 0.000 0.819
Sb 1b 0.892 0.500 0.557
Sb 1b 0.430 0.500 0.528
Sb 1a 0.393 0.000 0.315
Sb 1a 0.931 0.000 0.283
Sb 1b 0.894 0.500 0.070
Sb 1b 0.433 0.500 0.031
Bi has 6 neighbours at 2.99–3.47 Å; Sb has 6 neighbours at 2.92–3.47 Å.

The relaxation of BiSb7 on the coarser k-mesh, printed by the script:
step   energy/eV  volume/Å³  force/(eV/Å)  pressure/GPa  cycles
   1  -235.28786    258.636         0.144        -0.404      13
   2  -235.29341    253.493        0.1544         0.278      10
   3   -235.3613    250.745        0.0819         0.614      11
   4  -235.37457    252.506        0.0619         0.126      11
   5  -235.37545    252.968        0.0396        -0.001      12
   6  -235.37755     252.78        0.0103          0.02      11
   7  -235.11097     252.78        0.1153        -0.047      11
   8  -235.10577     247.74        0.1573         0.588      11
   9  -235.15166    252.928         0.117         0.083      12
  10  -235.16049    253.027        0.0384        -0.055      12
  11  -235.16097    252.948        0.0087          0.06      12

VASP's OSZICAR for BiSb7, on the final 8×5×4 k-mesh:
       N       E                     dE             d eps       ncg     rms          rms(c)
DAV:   1    -0.235094548764E+03   -0.23509E+03   -0.28671E+00 14288   0.566E+01    0.929E-01
DAV:   2    -0.235137909109E+03   -0.43360E-01   -0.40726E-01 15888   0.204E+01    0.728E-01
DAV:   3    -0.235151814505E+03   -0.13905E-01   -0.72459E-02 15984   0.681E+00    0.554E-01
DAV:   4    -0.235158562411E+03   -0.67479E-02   -0.17084E-02 15544   0.439E+00    0.234E-01
DAV:   5    -0.235159547492E+03   -0.98508E-03   -0.45463E-03 16176   0.255E+00    0.439E-02
DAV:   6    -0.235159605712E+03   -0.58220E-04   -0.10092E-03 16216   0.928E-01    0.463E-02
DAV:   7    -0.235159594162E+03    0.11550E-04   -0.17274E-04 16088   0.268E-01    0.223E-02
DAV:   8    -0.235159591435E+03    0.27269E-05   -0.28000E-05 12400   0.178E-01    0.766E-03
DAV:   9    -0.235159590842E+03    0.59222E-06   -0.26942E-06  7520   0.131E-01
   1 F= -.23515959E+03 E0= -.23515720E+03  d E =-.478562E-02

BiSb5, as DFT relaxed it:
Cc; a 7.548, b 13.105, c 8.127, α 90.0, β 108.1, γ 90.0
Bi 4a 0.993 0.418 0.727
Sb 4a 0.766 0.084 0.027
Sb 4a 0.256 0.253 0.027
Sb 4a 0.753 0.413 0.025
Sb 4a 0.991 0.083 0.722
Sb 4a 0.491 0.249 0.722
Bi has 6 neighbours at 3.00–3.45 Å; Sb has 6 neighbours at 2.91–3.47 Å.

The relaxation of BiSb5 on the coarser k-mesh, printed by the script:
step   energy/eV  volume/Å³  force/(eV/Å)  pressure/GPa  cycles
   1   -369.0117    389.605        0.1265        -0.337      13
   2  -369.03008    381.859        0.1146          0.36      11
   3  -369.06251    378.331        0.0985         0.366      11
   4  -369.07111    377.466        0.0543         0.035      11
   5   -369.0735    378.794        0.0135        -0.031      12
   6  -368.97788    378.794        0.0889        -0.061      12
   7  -368.97216    386.407        0.0878         -0.73      12
   8    -368.997    381.151        0.0321         0.071      12
   9  -368.99915    381.698         0.014         0.054      11
  10  -368.99933    381.982        0.0034        -0.013      12

VASP's OSZICAR for BiSb5, on the final 4×4×3 k-mesh:
       N       E                     dE             d eps       ncg     rms          rms(c)
DAV:   1    -0.368946685993E+03   -0.36895E+03   -0.77292E+00  5304   0.860E+01    0.201E+00
DAV:   2    -0.368950193644E+03   -0.35077E-02   -0.12184E+00  6168   0.445E+01    0.117E+00
DAV:   3    -0.368980805707E+03   -0.30612E-01   -0.45882E-01  6936   0.155E+01    0.742E-01
DAV:   4    -0.368993883046E+03   -0.13077E-01   -0.83737E-02  7472   0.553E+00    0.612E-01
DAV:   5    -0.368998225751E+03   -0.43427E-02   -0.15819E-02  7264   0.361E+00    0.187E-01
DAV:   6    -0.368999192664E+03   -0.96691E-03   -0.76133E-03  7424   0.160E+00    0.858E-02
DAV:   7    -0.368999236656E+03   -0.43992E-04   -0.11820E-03  7480   0.142E+00    0.771E-02
DAV:   8    -0.368999217744E+03    0.18912E-04   -0.31299E-04  7112   0.653E-01    0.178E-02
DAV:   9    -0.368999217694E+03    0.49960E-07   -0.85371E-05  5944   0.592E-01    0.735E-03
DAV:  10    -0.368999230406E+03   -0.12712E-04   -0.52344E-05  5848   0.180E-01    0.674E-03
DAV:  11    -0.368999227673E+03    0.27326E-05   -0.62132E-06  3032   0.101E-01
   1 F= -.36899923E+03 E0= -.36899921E+03  d E =-.291193E-04

BiSb3, as DFT relaxed it:
R-3m; a 8.779, b 8.779, c 11.641, α 90.0, β 90.0, γ 120.0
Bi 6c 0.333 0.667 0.401
Sb 18h 0.164 0.328 0.065
Bi has 6 neighbours at 3.00–3.42 Å; Sb has 4 neighbours at 2.91–3.42 Å.

The relaxation of BiSb3 on the coarser k-mesh, printed by the script:
step   energy/eV  volume/Å³  force/(eV/Å)  pressure/GPa  cycles
   1  -268.06453    263.601        0.1538        -0.141      11
   2  -268.06943     258.36        0.1519         0.629      10
   3  -268.08003    259.875        0.0351         0.057      13
   4  -268.08093    259.587        0.0049         0.004      11
   5  -267.72468    259.587        0.1825        -0.256      14
   6  -267.71777     264.81        0.0578        -0.804      11
   7  -267.73317    257.603        0.0674         0.257      12
   8  -267.73461    258.979        0.0097        -0.015      14

VASP's OSZICAR for BiSb3, on the final 4×4×4 k-mesh:
       N       E                     dE             d eps       ncg     rms          rms(c)
DAV:   1    -0.267684354920E+03   -0.26768E+03   -0.31630E+00  2824   0.439E+01    0.106E+00
DAV:   2    -0.267715797455E+03   -0.31443E-01   -0.48426E-01  3952   0.123E+01    0.800E-01
DAV:   3    -0.267727323488E+03   -0.11526E-01   -0.64090E-02  3952   0.314E+00    0.535E-01
DAV:   4    -0.267734012739E+03   -0.66893E-02   -0.17035E-02  3952   0.206E+00    0.224E-01
DAV:   5    -0.267734621065E+03   -0.60833E-03   -0.24965E-03  3952   0.500E-01    0.584E-02
DAV:   6    -0.267734606948E+03    0.14117E-04   -0.54067E-04  3952   0.410E-01    0.293E-02
DAV:   7    -0.267734595454E+03    0.11494E-04   -0.10610E-04  3536   0.120E-01    0.593E-03
DAV:   8    -0.267734613156E+03   -0.17702E-04   -0.16911E-05  2080   0.990E-02    0.632E-03
DAV:   9    -0.267734611696E+03    0.14600E-05   -0.47575E-06  1920   0.406E-02
   1 F= -.26773461E+03 E0= -.26773461E+03  d E =-.148427E-11

Tl9Bi2Sb, as DFT relaxed it:
P4/mmm; a 4.985, b 4.985, c 14.449, α 90.0, β 90.0, γ 90.0
Tl 1c 0.500 0.500 0.000
Tl 2h 0.500 0.500 0.332
Tl 4i 0.500 0.000 0.164
Tl 2e 0.500 0.000 0.500
Bi 2g 0.000 0.000 0.333
Sb 1a 0.000 0.000 0.000
Tl has 12 neighbours at 3.44–3.53 Å; Bi has 12 neighbours at 3.47–3.53 Å; Sb has 12 neighbours at 3.44–3.53 Å.

The relaxation of Tl9Bi2Sb on the coarser k-mesh, printed by the script:
step   energy/eV  volume/Å³  force/(eV/Å)  pressure/GPa  cycles
   1  -614.80377    373.334        0.1215        -1.254      10
   2  -614.84997    365.917         0.116          -0.6      12
   3  -614.87963    364.132        0.1185        -0.484      11
   4  -614.89423    356.977        0.0415         0.246      11
   5  -614.89757     359.12        0.0029         0.035      14

VASP's OSZICAR for Tl9Bi2Sb, on the final 7×7×3 k-mesh:
       N       E                     dE             d eps       ncg     rms          rms(c)
DAV:   1    -0.614763223220E+03   -0.61476E+03   -0.30185E+00  6416   0.242E+01    0.119E+00
DAV:   2    -0.614716722677E+03    0.46501E-01   -0.10967E+00  7342   0.173E+01    0.789E-01
DAV:   3    -0.614696995361E+03    0.19727E-01   -0.24015E-01  7923   0.561E+00    0.465E-01
DAV:   4    -0.614702241685E+03   -0.52463E-02   -0.11514E-01  6767   0.352E+00    0.230E-01
DAV:   5    -0.614702484396E+03   -0.24271E-03   -0.13369E-02  7649   0.157E+00    0.137E-01
DAV:   6    -0.614703191481E+03   -0.70708E-03   -0.22910E-03  7033   0.395E-01    0.367E-02
DAV:   7    -0.614703176203E+03    0.15278E-04   -0.39736E-04  6227   0.276E-01    0.160E-02
DAV:   8    -0.614703190231E+03   -0.14028E-04   -0.75834E-05  7318   0.905E-02    0.103E-02
DAV:   9    -0.614703192583E+03   -0.23524E-05   -0.87640E-06  3388   0.487E-02
   1 F= -.61470319E+03 E0= -.61468975E+03  d E =-.268789E-01

Tl12Bi3Sb, as DFT relaxed it:
P4/mmm; a 4.847, b 4.847, c 20.547, α 90.0, β 90.0, γ 90.0
Tl 1c 0.500 0.500 0.000
Tl 2h 0.500 0.500 0.249
Tl 1d 0.500 0.500 0.500
Tl 4i 0.500 0.000 0.122
Tl 4i 0.500 0.000 0.374
Bi 2g 0.000 0.000 0.249
Bi 1b 0.000 0.000 0.500
Sb 1a 0.000 0.000 0.000
Tl has 12 neighbours at 3.43–3.56 Å; Bi has 12 neighbours at 3.43–3.56 Å; Sb has 12 neighbours at 3.43–3.48 Å.

The relaxation of Tl12Bi3Sb on the coarser k-mesh, printed by the script:
step   energy/eV  volume/Å³  force/(eV/Å)  pressure/GPa  cycles
   1  -830.39817     498.59        0.1388        -1.076      11
   2  -830.44913    488.684        0.1478        -0.464      11
   3  -830.51328    480.903        0.0298         0.128      12
   4  -830.50013    481.433         0.023         0.058      13
   5  -830.51532    482.681        0.0077        -0.035      13

VASP's OSZICAR for Tl12Bi3Sb, on the final 7×7×2 k-mesh:
       N       E                     dE             d eps       ncg     rms          rms(c)
DAV:   1    -0.830582364308E+03   -0.83058E+03   -0.41857E+00  8120   0.248E+01    0.157E+00
DAV:   2    -0.831263614846E+03   -0.68125E+00   -0.64058E+00  9848   0.279E+01    0.220E+00
DAV:   3    -0.830381323715E+03    0.88229E+00   -0.25725E+00 10752   0.922E+00    0.727E-01
DAV:   4    -0.830439075713E+03   -0.57752E-01   -0.25210E-01  9320   0.425E+00    0.392E-01
DAV:   5    -0.830441480009E+03   -0.24043E-02   -0.28479E-02 10400   0.190E+00    0.201E-01
DAV:   6    -0.830442887651E+03   -0.14076E-02   -0.58776E-03  9208   0.760E-01    0.995E-02
DAV:   7    -0.830443153363E+03   -0.26571E-03   -0.11171E-03 10384   0.370E-01    0.275E-02
DAV:   8    -0.830443165317E+03   -0.11954E-04   -0.19341E-04 10064   0.127E-01    0.129E-02
DAV:   9    -0.830443180544E+03   -0.15227E-04   -0.37876E-05  6640   0.127E-01    0.539E-03
DAV:  10    -0.830443180340E+03    0.20396E-06   -0.46862E-06  3696   0.425E-02
   1 F= -.83044318E+03 E0= -.83041837E+03  d E =-.496191E-01

Tl4Bi3, as DFT relaxed it:
C2/m; a 10.832, b 5.051, c 8.224, α 90.0, β 105.5, γ 90.0
Tl 4i 0.924 0.000 0.783
Tl 4i 0.790 0.000 0.363
Bi 4i 0.636 0.000 0.939
Bi 2d 0.000 0.500 0.500
Tl has 12 neighbours at 3.37–3.78 Å; Bi has 12 neighbours at 3.36–3.78 Å.

The relaxation of Tl4Bi3 on the coarser k-mesh, printed by the script:
step   energy/eV  volume/Å³  force/(eV/Å)  pressure/GPa  cycles
   1  -383.95842    224.642        0.0786        -0.959       9
   2  -383.97637    220.166        0.0818        -0.349      10
   3   -383.9808    217.032        0.0869         0.222      10
   4  -383.98476    217.833        0.0132         0.037      10
   5  -383.98478    217.912        0.0128         0.017      10
   6  -383.98563    217.952        0.0136         0.112       9
   7  -383.98559    218.698        0.0242        -0.116      11
   8  -383.98657    218.265        0.0209         0.042       9
   9  -383.98919    217.757        0.0207        -0.069      11
  10  -383.97668      215.4        0.1365         0.254      12
  11  -383.99043    217.317        0.0097        -0.059      10
  12  -383.99305    216.558        0.0234         0.028      11
  13  -383.99251    216.177        0.0449         0.064      11
  14  -383.99361    216.611        0.0076         0.068       9
  15  -383.99386    216.802        0.0028        -0.027      11

VASP's OSZICAR for Tl4Bi3, on the final 7×7×4 k-mesh:
       N       E                     dE             d eps       ncg     rms          rms(c)
DAV:   1    -0.383993680900E+03   -0.38399E+03   -0.17613E+00 11576   0.183E+01    0.934E-01
DAV:   2    -0.383979020409E+03    0.14660E-01   -0.22615E-01 13195   0.622E+00    0.432E-01
DAV:   3    -0.383978919081E+03    0.10133E-03   -0.21034E-02 12576   0.186E+00    0.198E-01
DAV:   4    -0.383979810329E+03   -0.89125E-03   -0.15467E-03 13336   0.376E-01    0.735E-02
DAV:   5    -0.383979990886E+03   -0.18056E-03   -0.37005E-04 12344   0.161E-01    0.144E-02
DAV:   6    -0.383980005846E+03   -0.14960E-04   -0.19061E-05 10152   0.518E-02    0.620E-03
DAV:   7    -0.383980010125E+03   -0.42793E-05   -0.39600E-06  6576   0.210E-02    0.339E-03
DAV:   8    -0.383980014480E+03   -0.43546E-05   -0.12680E-06  5025   0.148E-02    0.643E-04
DAV:   9    -0.383980014431E+03    0.48673E-07   -0.74581E-07  5020   0.126E-02
   1 F= -.38398001E+03 E0= -.38397152E+03  d E =-.169948E-01

Tl7Bi2, as DFT relaxed it:
Im-3m; a 11.816, b 11.816, c 11.816, α 90.0, β 90.0, γ 90.0
Tl 24h 0.500 0.154 0.154
Tl 16f 0.329 0.671 0.329
Tl 2a 0.000 0.000 0.000
Bi 12e 0.693 0.000 0.000
Tl has 8 or 14 neighbours at 3.24–4.11 Å; Bi has 9 neighbours at 3.28–3.63 Å.

The relaxation of Tl7Bi2 on the coarser k-mesh, printed by the script:
step    energy/eV  volume/Å³  force/(eV/Å)  pressure/GPa  cycles
   1   -1452.4027    866.929        0.1194        -1.301      10
   2  -1452.55408    849.706        0.1059        -0.866      11
   3  -1452.59969    815.556        0.0789         0.497      11
   4   -1452.6277    827.146        0.0415        -0.055      13
   5  -1452.62978    828.007        0.0045        -0.045      12
   6  -1452.50722    828.007        0.1425         -0.16       9
   7  -1452.48911    811.557        0.1575         0.487      10
   8  -1452.54466    822.947        0.0359         0.172      10
   9  -1452.55369    824.942         0.008        -0.007      11

VASP's OSZICAR for Tl7Bi2, on the final 4×4×4 k-mesh:
       N       E                     dE             d eps       ncg     rms          rms(c)
DAV:   1    -0.145265004390E+04   -0.14527E+04   -0.63197E+00  4792   0.196E+01    0.184E+00
DAV:   2    -0.145259278816E+04    0.57256E-01   -0.98742E-01  5736   0.597E+00    0.857E-01
DAV:   3    -0.145259241464E+04    0.37352E-03   -0.66566E-02  6000   0.173E+00    0.421E-01
DAV:   4    -0.145259608943E+04   -0.36748E-02   -0.83941E-03  5488   0.644E-01    0.159E-01
DAV:   5    -0.145259662098E+04   -0.53154E-03   -0.82067E-04  5904   0.246E-01    0.396E-02
DAV:   6    -0.145259668012E+04   -0.59141E-04   -0.18519E-04  5176   0.963E-02    0.139E-02
DAV:   7    -0.145259670768E+04   -0.27564E-04   -0.19204E-05  2992   0.582E-02    0.477E-03
DAV:   8    -0.145259671576E+04   -0.80746E-05   -0.47600E-06  2312   0.180E-02
   1 F= -.14525967E+04 E0= -.14525537E+04  d E =-.860619E-01

BiSb15, as DFT relaxed it:
P1; a 4.345, b 8.024, c 15.067, α 80.9, β 89.9, γ 74.3
Bi 0.676 0.650 0.780
Sb 0.072 0.857 0.849
Sb 0.175 0.652 0.527
Sb 0.575 0.851 0.592
Sb 0.676 0.651 0.279
Sb 0.077 0.849 0.345
Sb 0.174 0.654 0.030
Sb 0.576 0.851 0.097
Sb 0.925 0.153 0.155
Sb 0.326 0.351 0.221
Sb 0.426 0.150 0.905
Sb 0.827 0.349 0.972
Sb 0.928 0.146 0.653
Sb 0.330 0.342 0.720
Sb 0.426 0.151 0.404
Sb 0.827 0.349 0.471
Bi has 6 neighbours at 2.98–3.45 Å; Sb has 6 neighbours at 2.92–3.45 Å.

The relaxation of BiSb15 on the coarser k-mesh, printed by the script:
step   energy/eV  volume/Å³  force/(eV/Å)  pressure/GPa  cycles
   1  -437.74909    509.593        0.0902        -0.341      13
   2   -437.7638    499.466        0.0828         0.375      12
   3   -437.7901    497.071        0.0715         0.218      13
   4  -437.79483    497.852        0.0221         0.101      13
   5  -437.79442    499.924        0.0207          -0.1      13
   6  -437.79552    499.344        0.0199        -0.106      12
   7  -437.75756    491.038        0.2257         0.799      13
   8  -437.79755    497.557        0.0233        -0.015      13
   9  -437.79863    495.643        0.0311           0.1      13
  10  -437.79919    495.643        0.0313         0.093      13
  11  -437.79096     495.54         0.093         -0.12      14
  12  -437.80052     495.45        0.0266         0.047      13
  13  -437.80122    495.413        0.0402        -0.151      15
  14  -437.83218    493.423        0.1221         0.213      13
  15  -437.83231    491.535        0.3411         1.281      13
  16  -437.93287    498.302        0.1591         0.245      12
  17  -437.90238    502.185         0.382         0.973      13
  18  -437.97258    500.847        0.1553         0.039      14
  19  -437.98911    502.823        0.1085         0.011      14
  20   -437.9938    501.694        0.1164         0.127      12
  21  -437.99931    500.785        0.0395         0.008      12
  22  -438.00192    500.213        0.0381         0.004      14
  23  -438.00209    499.988        0.0609         0.134      13
  24  -438.00278    500.255        0.0322         0.004      13
  25   -438.0024    499.979        0.0678          0.01      15
  26  -438.00315    499.884        0.0222         0.055      14
  27  -438.00303    499.908        0.0298          0.35      13
  28  -438.00097    501.225         0.064        -0.097      14
  29  -438.00298    500.294        0.0243         0.112      12
  30  -438.00296      500.5        0.0324         0.554      14
  31  -437.73153    508.341        1.3806        -0.477      12
  32  -438.00271    500.704        0.0328        -0.053      13
  33  -438.00286    500.669        0.0246         0.084      14
  34  -438.00304    500.388        0.0174          0.05      13
  35  -438.00312    500.432        0.0202         0.075      14
  36  -437.99115     501.11        0.1899        -0.073      13
  37  -438.00305    500.554        0.0212         0.042      13
  38  -438.00311     500.55         0.023         0.595      13
  39  -438.00123    499.884         0.052         0.043      14
  40  -437.98052    509.919         0.055        -0.657      13
  41  -438.00287     500.38        0.0049         -0.02      12
  42  -438.00321     500.14        0.0131         0.186      12
  43  -438.00142    501.301        0.0117          0.19      12
  44  -438.00244    501.554        0.0082         -0.01      12
  45  -438.00289     501.22        0.0065         0.019      12
  46  -437.78883     501.22        0.1098         -0.14      10
  47   -437.7752    491.231        0.1213         0.572      11
  48  -437.79471    496.863        0.0878         0.156      11
  49  -437.80825     498.27        0.0117         0.143      12
  50  -437.80728    500.415        0.0127        -0.145      14
  51  -437.80822     499.25        0.0161        -0.067      15
  52  -437.80834    498.871        0.0119        -0.004      16

VASP's OSZICAR for BiSb15, on the final 8×5×3 k-mesh:
       N       E                     dE             d eps       ncg     rms          rms(c)
DAV:   1    -0.437728291661E+03   -0.43773E+03   -0.48353E+00 30530   0.282E+01    0.110E+00
DAV:   2    -0.437784107645E+03   -0.55816E-01   -0.37951E-01 32920   0.175E+01    0.762E-01
DAV:   3    -0.437802331852E+03   -0.18224E-01   -0.76460E-02 33900   0.672E+00    0.519E-01
DAV:   4    -0.437809800137E+03   -0.74683E-02   -0.23925E-02 34420   0.354E+00    0.232E-01
DAV:   5    -0.437810630723E+03   -0.83059E-03   -0.51345E-03 32560   0.303E+00    0.958E-02
DAV:   6    -0.437810679019E+03   -0.48296E-04   -0.12248E-03 34620   0.128E+00    0.630E-02
DAV:   7    -0.437810680359E+03   -0.13396E-05   -0.40532E-04 33120   0.497E-01    0.246E-02
DAV:   8    -0.437810674480E+03    0.58787E-05   -0.90411E-05 27030   0.328E-01    0.105E-02
DAV:   9    -0.437810680752E+03   -0.62720E-05   -0.11331E-05 15380   0.217E-01    0.355E-03
DAV:  10    -0.437810684092E+03   -0.33401E-05   -0.50975E-06 12760   0.113E-01
   1 F= -.43781068E+03 E0= -.43780835E+03  d E =-.467765E-02

Tl8Bi3, as DFT relaxed it:
C2/m; a 10.613, b 5.179, c 12.744, α 90.0, β 108.7, γ 90.0
Tl 4i 0.232 0.500 0.091
Tl 4i 0.541 0.000 0.820
Tl 4i 0.811 0.000 0.728
Tl 4i 0.637 0.000 0.451
Bi 2a 0.000 0.000 0.000
Bi 4i 0.416 0.500 0.366
Tl has 12 neighbours at 3.36–3.64 Å; Bi has 12 neighbours at 3.30–3.64 Å.

The relaxation of Tl8Bi3 on the coarser k-mesh, printed by the script:
step   energy/eV  volume/Å³  force/(eV/Å)  pressure/GPa  cycles
   1  -594.78022    344.446        0.0461        -1.195      10
   2  -594.81637    337.602        0.0481        -0.541      10
   3  -594.85286    334.571        0.0473        -0.269      10
   4  -594.84735    330.714        0.0336         0.173      12
   5  -594.85689    330.707        0.0664         0.174      11
   6  -594.86205     332.04        0.0099        -0.005      11
   7  -594.86469    331.864        0.0042          0.02      11

VASP's OSZICAR for Tl8Bi3, on the final 7×6×3 k-mesh:
       N       E                     dE             d eps       ncg     rms          rms(c)
DAV:   1    -0.594744441263E+03   -0.59474E+03   -0.26433E+00 16736   0.195E+01    0.119E+00
DAV:   2    -0.594718099443E+03    0.26342E-01   -0.41265E-01 19976   0.832E+00    0.601E-01
DAV:   3    -0.594717140585E+03    0.95886E-03   -0.65451E-02 17992   0.277E+00    0.276E-01
DAV:   4    -0.594718424877E+03   -0.12843E-02   -0.36879E-03 21040   0.809E-01    0.158E-01
DAV:   5    -0.594718926642E+03   -0.50176E-03   -0.12600E-03 19512   0.348E-01    0.261E-02
DAV:   6    -0.594718958048E+03   -0.31406E-04   -0.12339E-04 20312   0.107E-01    0.122E-02
DAV:   7    -0.594718971027E+03   -0.12980E-04   -0.14210E-05 12104   0.315E-02    0.533E-03
DAV:   8    -0.594718975309E+03   -0.42818E-05   -0.27341E-06  7960   0.257E-02    0.187E-03
DAV:   9    -0.594718976710E+03   -0.14004E-05   -0.19719E-06  7756   0.153E-02
   1 F= -.59471898E+03 E0= -.59470871E+03  d E =-.205434E-01

Tl3Bi2, as DFT relaxed it:
I4/mmm; a 3.412, b 3.412, c 26.763, α 90.0, β 90.0, γ 90.0
Tl 4e 0.000 0.000 0.697
Tl 2b 0.500 0.500 0.000
Bi 4e 0.000 0.000 0.897
Tl has 12 neighbours at 3.41–3.73 Å; Bi has 12 neighbours at 3.41–3.66 Å.

The relaxation of Tl3Bi2 on the coarser k-mesh, printed by the script:
step   energy/eV  volume/Å³  force/(eV/Å)  pressure/GPa  cycles
   1  -273.48757    161.558        0.1135        -1.083       9
   2   -273.5033    158.344        0.1433         -0.59      10
   3  -273.51957    153.048        0.0235         0.351      10
   4   -273.5406     155.11        0.0622         0.103      12
   5  -273.55908    156.707        0.0796        -0.142      11
   6  -273.56514    157.539        0.0661        -0.386      10
   7  -273.56973    157.153         0.029        -0.437      11
   8  -273.57229    155.432        0.0296        -0.126      10
   9  -273.57297    155.385        0.0059        -0.057      12
  10   -273.5761    155.385        0.1982        -0.058       9
  11   -273.5712    152.285        0.2157         0.604      11
  12  -273.61511    155.873        0.0982        -0.217      10
  13  -273.61572    154.676        0.0986         0.417      11
  14  -273.62003    155.775        0.0073        -0.013      12

VASP's OSZICAR for Tl3Bi2, on the final 10×10×3 k-mesh:
       N       E                     dE             d eps       ncg     rms          rms(c)
DAV:   1    -0.273633506779E+03   -0.27363E+03   -0.10785E+00 13824   0.153E+01    0.718E-01
DAV:   2    -0.273623154759E+03    0.10352E-01   -0.10119E-01 14864   0.480E+00    0.332E-01
DAV:   3    -0.273623485058E+03   -0.33030E-03   -0.12970E-02 13992   0.144E+00    0.151E-01
DAV:   4    -0.273624120149E+03   -0.63509E-03   -0.96055E-04 14896   0.335E-01    0.681E-02
DAV:   5    -0.273624270806E+03   -0.15066E-03   -0.28722E-04 13976   0.178E-01    0.156E-02
DAV:   6    -0.273624289083E+03   -0.18277E-04   -0.46590E-05 13080   0.576E-02    0.686E-03
DAV:   7    -0.273624295657E+03   -0.65744E-05   -0.38983E-06  8632   0.216E-02    0.216E-03
DAV:   8    -0.273624296813E+03   -0.11559E-05   -0.89609E-07  6040   0.143E-02
   1 F= -.27362430E+03 E0= -.27362008E+03  d E =-.843974E-02

Further known sources of error: the mesh of k-points or wave vectors.
